# Powder patterns and thermal motion: TiMn2Se4O2, polymorph S27

DFT here is VASP in r²SCAN+rVV10.

The nominal charges in TiMn2Se4O2 are Ti +4, Mn +4, Se -2 and O -2.

Conventional cell of polymorph S27 at 300 K, from DFT's static cell and the learned potential's expansion by zero-point and thermal motion together
| Space group | a (Å) | b | c | α (°) | β | γ |
| --- | --- | --- | --- | --- | --- | --- |
| P2_1 | 5.314 | 5.285 | 12.849 | 90.0 | 97.7 | 90.0 |

Its highest X-ray peaks from 2θ = 3.1° to 70°, simulated for a wavelength of 1.5406 Å and lines 0.12° wide, each given by the reflection that adds the most at its top, and how far the learned potential's own cell would shift that
| h k l | d (Å) | 2θ (°) | Peak's height (highest = 100) | Shift in 2θ (°) |
| --- | --- | --- | --- | --- |
| 0 0 1 | 12.732 | 6.94 | 94 | 0.06 |
| 0 0 3 | 4.244 | 20.91 | 77 | 0.17 |
| 2 0 0 | 2.633 | 34.02 | 76 | 0.03 |
| 1 1 −4 | 2.544 | 35.25 | 100 | 0.11 |
| 1 1 4 | 2.315 | 38.87 | 55 | 0.27 |
| 2 2 −1 | 1.871 | 48.62 | 63 | 0.01 |

Mean square displacements in S27 at 300 K, in the learned potential (Å²)
| O | Ti | Mn | Se |
| --- | --- | --- | --- |
| 0.0085 | 0.0086 | 0.0122 | 0.0162 |

Limits and warnings
Texture, absorption, anomalous scattering and diffuse scattering are left out.
The neutron pattern is the nuclei's alone, with no magnetic lines.
In S27 52% of the rms force at 600 K isn't harmonic, so its values at that temperature and above are rough.
For Ti in S27 45% of the rms force isn't harmonic at 300 K, so that element's motion is rough from there.
No separate long-range electric term is added to the phonons, so the splitting of longitudinal from transverse optical modes is missing at Γ and rough near it.
Fluorescence from Mn would raise the background at this wavelength (copper Kα₁).
